# Thermal expansion and heat capacity: Na2Li2TiSiF12, polymorph F3

The nominal charges in Na2Li2TiSiF12 are Na +1, Li +1, Ti +4, Si +4 and F -1.

Thermal expansion and heat capacity of polymorph F3, from harmonic phonons in the learned potential
Polymorph F3 is an ensemble of orderings. The values are for ordering S20 (P2, 18 atoms) and ordering F3-3 (C2, 18 atoms), which stand for 72% and 28% of its weight at 300 K, each for itself and for any uncalculated orderings that are assigned to it. Its values are their averages with those weights, scaled to add up to one, at every temperature, and a spread is their weighted standard deviation. Each is a periodic ordering, so disorder within a crystal isn't included.
| At 300 K | Value | Error bar | The bar covers | Spread among orderings |
| --- | --- | --- | --- | --- |
| Volume expansion, first order (10⁻⁶/K) | 82.2 | ±15.2 | supercell, mesh and strain; the two theories | 0.9 |
| Volume expansion, quasi-harmonic over volume (10⁻⁶/K) | 97.3 | ±15.2 | the two theories; the fit's range (for some orderings) | 0.2 |
| Grüneisen parameter, αBV/Cv | 1.13 | ±0.21 | supercell, mesh and strain; the two theories | 0.00 |
| Cp (J/(K mol of atoms)) | 20.15 | ±0.21 | supercell, mesh and strain; the expansion's bar | 0.01 |
| Vibrational entropy (J/(K mol of atoms)) | 21.20 | ±0.06 | supercell, mesh and strain | 0.04 |
| Static bulk modulus (GPa) | 38.6 | ±0.1 | supercell, mesh and strain | 0.4 |
| Bulk modulus, quasi-harmonic over volume (GPa) | 31.8 | not calculated | nothing | 0.0 |
| Cp (J/(g K)) | 0.997 | ±0.011 | supercell, mesh and strain; the expansion's bar | 0.000 |
| Debye temperature of the hot limit, from the mean square frequency (K) | 728 | not calculated | nothing | 0 |

Linear expansion of ordering S20 at 300 K, to first order (10⁻⁶/K)
| Run | Along a | Along b | Along c | Least principal value | Middle | Greatest |
| --- | --- | --- | --- | --- | --- | --- |
| Main | 29.5 | 27.1 | 25.1 | 25.0 | 27.1 | 29.6 |
| Repeated with other settings | 26.2 | 25.9 | 27.4 | 25.8 | 25.9 | 27.8 |

Against temperature
| T (K) | Volume expansion, first order (10⁻⁶/K) | Volume expansion, quasi-harmonic over volume (10⁻⁶/K) | Cp, first order (J/(g K)) | Bulk modulus, quasi-harmonic over volume (GPa) |
| --- | --- | --- | --- | --- |
| 100 | 45.2 | 47.8 | 0.430 | 35.9 |
| 200 | 71.9 | 80.0 | 0.797 | 33.9 |
| 300 | 82.2 | 97.3 | 0.997 | 31.8 |
| 400 | 86.9 | none | 1.107 | none |
| 600 | 90.8 | none | 1.221 | none |

Sources of the error bar on the first-order volume expansion of ordering S20, added in quadrature
| Source | Arithmetic | Change (10⁻⁶/K) |
| --- | --- | --- |
| supercell, mesh and strain | 79.47 − 81.66 | −2.19 |
| the two theories | 97.38 − 81.66 | 15.72 |

Limits and warnings
Each error bar is the weighted mean of the orderings' own.
No bar covers anharmonicity beyond the quasi-harmonic level or the functional's error.
The two runs' linear values differ by over half of their range, so the anisotropy isn't resolved.
With the force constants interpolated between the supercell's own wave vectors, ordering S20 has imaginary modes down to 1.13i THz, which are left out of any sum that meets them. At q = (−1/2, 0, 0) in the conventional cell's reciprocal axes, interpolation gives 1.13i THz, and a supercell that holds that wave vector gives 1.96 THz. So that mode is an artefact of the interpolation. False softness tends to overstate the atoms' thermal motion, and makes other values that hang on the lowest modes less sure.
With the force constants interpolated between the supercell's own wave vectors, ordering F3-3 has imaginary modes down to 0.85i THz, which are left out of any sum that meets them. At q = (0, 0, −1/5) in the conventional cell's reciprocal axes, interpolation gives 0.85i THz, and a supercell that holds that wave vector gives 1.23 THz. So that mode is an artefact of the interpolation. False softness tends to overstate the atoms' thermal motion, and makes other values that hang on the lowest modes less sure.
For Li in ordering S20 41% of the rms force isn't harmonic at 300 K, so that element's motion is rough from there.
For Li in ordering F3-3 44% of the rms force isn't harmonic at 300 K, so that element's motion is rough from there.
No separate long-range electric term is added to the phonons, so the splitting of longitudinal from transverse optical modes is missing at Γ and rough near it.
Values above room temperature assume that the phase survives.

Wall time and hardware
The relaxation and the phonons at rest, under strain and at each volume, with their tests, in the learned potential, for ordering S20 (18 atoms in the cell): 14 s on one H100 and 20 CPU cores, both shared with up to five other calculations.
The relaxation and the phonons at rest, under strain and at each volume, with their tests, in the learned potential, for ordering F3-3 (18 atoms in the cell): 12 s on one H100 and 20 CPU cores, both shared with up to five other calculations.
